# A search under pressure: Nb5Ag3Cl28

DFT here is VASP in r²SCAN+rVV10.

P1 at 5 GPa, as DFT relaxed it:
P1; a 5.792, b 6.321, c 23.525, α 82.6, β 87.2, γ 63.7
Nb 0.275 0.484 0.294
Nb 0.827 0.533 0.734
Nb 0.903 0.153 0.486
Nb 0.553 0.929 0.080
Nb 0.455 0.208 0.922
Ag 0.689 0.681 0.572
Ag 0.614 0.768 0.207
Ag 0.044 0.997 0.648
Cl 0.586 0.660 0.813
Cl 0.155 0.203 0.778
Cl 0.044 0.767 0.746
Cl 0.050 0.286 0.270
Cl 0.977 0.848 0.238
Cl 0.499 0.403 0.203
Cl 0.907 0.597 0.117
Cl 0.779 0.853 0.986
Cl 0.345 0.720 0.055
Cl 0.709 0.081 0.847
Cl 0.125 0.540 0.883
Cl 0.673 0.402 0.951
Cl 0.230 0.279 0.017
Cl 0.255 0.967 0.917
Cl 0.260 0.085 0.150
Cl 0.130 0.350 0.511
Cl 0.200 0.804 0.550
Cl 0.662 0.248 0.577
Cl 0.688 0.918 0.475
Cl 0.575 0.484 0.444
Cl 0.144 0.031 0.409
Cl 0.070 0.435 0.645
Cl 0.530 0.879 0.671
Cl 0.602 0.332 0.712
Cl 0.038 0.600 0.374
Cl 0.489 0.719 0.312
Cl 0.600 0.154 0.338
Cl 0.750 0.168 0.089
Nb has 6 Cl at 2.24–2.55 Å; Ag has 5 or 6 Cl at 2.44–2.98 Å.

VASP's OSZICAR for P1 at 5 GPa, and the stress from its OUTCAR, to which the script adds a correction for the finite basis (the Pulay stress):
       N       E                     dE             d eps       ncg     rms          rms(c)
DAV:   1    -0.395832567427E+03   -0.39583E+03   -0.12955E+01  6208   0.162E+01    0.378E+01
DAV:   2    -0.395430031879E+03    0.40254E+00   -0.15042E+00  6696   0.990E+00    0.211E+01
DAV:   3    -0.395654719750E+03   -0.22469E+00   -0.69497E-01  7008   0.637E+00    0.729E+00
DAV:   4    -0.395343055922E+03    0.31166E+00   -0.30919E-01  6568   0.471E+00    0.356E+00
DAV:   5    -0.395357312419E+03   -0.14256E-01   -0.98487E-02  6296   0.133E+00    0.231E+00
DAV:   6    -0.395358095165E+03   -0.78275E-03   -0.12531E-02  6856   0.571E-01    0.166E+00
DAV:   7    -0.395358858431E+03   -0.76327E-03   -0.21665E-03  7088   0.251E-01    0.171E+00
DAV:   8    -0.395358243174E+03    0.61526E-03   -0.87077E-04  6456   0.170E-01    0.517E-01
DAV:   9    -0.395358194703E+03    0.48471E-04   -0.58393E-04  6600   0.102E-01    0.142E-01
DAV:  10    -0.395358194184E+03    0.51891E-06   -0.81190E-05  5736   0.356E-02
   1 F= -.39535819E+03 E0= -.39535819E+03  d E =-.331919E-71
  in kB      48.27548    48.21066    47.86762     0.01303     0.13106    -0.09791
  external pressure =       48.12 kB  Pullay stress =        0.00 kB

S1 at 5 GPa, as DFT relaxed it:
P1; a 5.879, b 10.621, c 12.905, α 90.0, β 89.3, γ 74.3
Nb 0.555 0.839 0.419
Nb 0.399 0.162 0.578
Nb 0.260 0.440 0.235
Nb 0.691 0.572 0.757
Nb 0.976 0.995 0.977
Ag 0.771 0.389 0.991
Ag 0.190 0.598 0.999
Ag 0.463 0.045 0.191
Cl 0.655 0.183 0.972
Cl 0.731 0.888 0.072
Cl 0.675 0.928 0.580
Cl 0.827 0.931 0.335
Cl 0.286 0.811 0.012
Cl 0.994 0.641 0.199
Cl 0.403 0.478 0.844
Cl 0.565 0.246 0.244
Cl 0.989 0.642 0.683
Cl 0.234 0.088 0.895
Cl 0.859 0.917 0.827
Cl 0.278 0.072 0.410
Cl 0.385 0.509 0.385
Cl 0.571 0.497 0.608
Cl 0.255 0.793 0.513
Cl 0.698 0.207 0.481
Cl 0.779 0.636 0.930
Cl 0.179 0.355 0.068
Cl 0.822 0.647 0.445
Cl 0.556 0.199 0.728
Cl 0.047 0.083 0.144
Cl 0.129 0.066 0.652
Cl 0.135 0.354 0.550
Cl 0.399 0.800 0.265
Cl 0.553 0.526 0.143
Cl 0.957 0.365 0.794
Cl 0.982 0.357 0.312
Cl 0.419 0.773 0.755
Nb has 6 Cl at 2.24–2.57 Å; Ag has 5 or 6 Cl at 2.46–2.89 Å.

VASP's OSZICAR for S1 at 5 GPa, and the stress from its OUTCAR, to which the script adds a correction for the finite basis (the Pulay stress):
       N       E                     dE             d eps       ncg     rms          rms(c)
DAV:   1    -0.395830331891E+03   -0.39583E+03   -0.11195E+01  6752   0.122E+01    0.365E+01
DAV:   2    -0.395626962495E+03    0.20337E+00   -0.10713E+00  8200   0.581E+00    0.205E+01
DAV:   3    -0.395772646912E+03   -0.14568E+00   -0.40537E-01  8112   0.406E+00    0.673E+00
DAV:   4    -0.395550265048E+03    0.22238E+00   -0.20894E-01  8000   0.280E+00    0.372E+00
DAV:   5    -0.395561725171E+03   -0.11460E-01   -0.52752E-02  7040   0.674E-01    0.182E+00
DAV:   6    -0.395562598689E+03   -0.87352E-03   -0.85295E-03  8952   0.320E-01    0.126E+00
DAV:   7    -0.395562884605E+03   -0.28592E-03   -0.71530E-04  8888   0.158E-01    0.104E+00
DAV:   8    -0.395562565173E+03    0.31943E-03   -0.78601E-04  8328   0.119E-01    0.540E-01
DAV:   9    -0.395562560493E+03    0.46807E-05   -0.24076E-04  7488   0.531E-02    0.172E-01
DAV:  10    -0.395562557356E+03    0.31362E-05   -0.14838E-05  4144   0.185E-02
   1 F= -.39556256E+03 E0= -.39556256E+03  d E =-.401518E-11
  in kB      47.92748    47.82199    48.28707    -0.10793    -0.00742     0.17137
  external pressure =       48.01 kB  Pullay stress =        0.00 kB

S140 at 5 GPa, as DFT relaxed it:
P1; a 6.297, b 11.319, c 11.328, α 97.8, β 105.4, γ 93.0
Nb 0.086 0.158 0.765
Nb 0.312 0.257 0.291
Nb 0.545 0.848 0.024
Nb 0.689 0.695 0.538
Nb 0.842 0.561 0.026
Ag 0.139 0.841 0.390
Ag 0.881 0.100 0.390
Ag 0.516 0.317 0.670
Cl 0.593 0.172 0.212
Cl 0.801 0.241 0.844
Cl 0.351 0.588 0.504
Cl 0.106 0.334 0.669
Cl 0.545 0.824 0.386
Cl 0.553 0.503 0.846
Cl 0.347 0.254 0.938
Cl 0.057 0.335 0.386
Cl 0.306 0.745 0.850
Cl 0.794 0.580 0.380
Cl 0.555 0.658 0.114
Cl 0.296 0.078 0.389
Cl 0.849 0.756 0.946
Cl 0.042 0.818 0.581
Cl 0.051 0.160 0.119
Cl 0.355 0.426 0.210
Cl 0.296 0.907 0.122
Cl 0.105 0.504 0.937
Cl 0.609 0.011 0.943
Cl 0.046 0.991 0.851
Cl 0.791 0.076 0.584
Cl 0.605 0.836 0.681
Cl 0.843 0.916 0.207
Cl 0.097 0.660 0.204
Cl 0.869 0.580 0.678
Cl 0.606 0.334 0.474
Cl 0.785 0.401 0.114
Cl 0.340 0.076 0.672
Nb has 6 Cl at 2.23–2.53 Å; Ag has 5 Cl at 2.44–2.89 Å.

VASP's OSZICAR for S140 at 5 GPa, and the stress from its OUTCAR, to which the script adds a correction for the finite basis (the Pulay stress):
       N       E                     dE             d eps       ncg     rms          rms(c)
DAV:   1    -0.395393389854E+03   -0.39539E+03   -0.11197E+01  6048   0.123E+01    0.361E+01
DAV:   2    -0.395271114340E+03    0.12228E+00   -0.81730E-01  7280   0.443E+00    0.200E+01
DAV:   3    -0.395335003200E+03   -0.63889E-01   -0.30765E-01  7224   0.326E+00    0.721E+00
DAV:   4    -0.395225231861E+03    0.10977E+00   -0.11677E-01  7144   0.209E+00    0.367E+00
DAV:   5    -0.395230440108E+03   -0.52082E-02   -0.26860E-02  6344   0.556E-01    0.170E+00
DAV:   6    -0.395231218078E+03   -0.77797E-03   -0.54918E-03  7640   0.237E-01    0.959E-01
DAV:   7    -0.395231275698E+03   -0.57619E-04   -0.66579E-04  7440   0.187E-01    0.142E+00
DAV:   8    -0.395231090529E+03    0.18517E-03   -0.47657E-04  7000   0.903E-02    0.151E-01
DAV:   9    -0.395231089872E+03    0.65682E-06   -0.13356E-04  6152   0.353E-02    0.764E-02
DAV:  10    -0.395231086414E+03    0.34583E-05   -0.11929E-05  3104   0.224E-02
   1 F= -.39523109E+03 E0= -.39523109E+03  d E =-.785526E-53
  in kB      47.94558    47.95658    48.47678     0.39453     0.20146    -0.09309
  external pressure =       48.13 kB  Pullay stress =        0.00 kB

AgCl at 5 GPa, as DFT relaxed it:
Fm-3m; a 5.367, b 5.367, c 5.367, α 90.0, β 90.0, γ 90.0
Ag 4a 0.000 0.000 0.000
Cl 4b 0.500 0.000 0.000
Ag has 6 Cl at 2.68 Å.

VASP's OSZICAR for AgCl at 5 GPa, and the stress from its OUTCAR, to which the script adds a correction for the finite basis (the Pulay stress):
       N       E                     dE             d eps       ncg     rms          rms(c)
DAV:   1    -0.257962983013E+02   -0.25796E+02   -0.70783E-01  1664   0.733E+00    0.992E-01
DAV:   2    -0.257889550787E+02    0.73432E-02   -0.32440E-02  1920   0.232E+00    0.643E-01
DAV:   3    -0.257878315863E+02    0.11235E-02   -0.26282E-03  2016   0.514E-01    0.263E-01
DAV:   4    -0.257876507560E+02    0.18083E-03   -0.78691E-04  1808   0.402E-01    0.289E-02
DAV:   5    -0.257876472456E+02    0.35104E-05   -0.79430E-05  1952   0.141E-01    0.168E-02
DAV:   6    -0.257876495950E+02   -0.23494E-05   -0.70406E-06  2064   0.285E-02    0.771E-03
DAV:   7    -0.257876509928E+02   -0.13978E-05   -0.98369E-07  1760   0.919E-03    0.819E-04
DAV:   8    -0.257876510101E+02   -0.17315E-07   -0.96069E-08  1248   0.259E-03
   1 F= -.25787651E+02 E0= -.25787651E+02  d E =-.871348E-22
  in kB      45.16739    45.16739    45.16739     0.00000     0.00000    -0.00000
  external pressure =       45.17 kB  Pullay stress =        0.00 kB

NbCl5 at 5 GPa, as DFT relaxed it:
P-1; a 5.725, b 6.361, c 7.885, α 103.7, β 110.7, γ 90.9
Nb 2i 0.614 0.230 0.729
Cl 2i 0.876 0.351 0.600
Cl 2i 0.925 0.243 0.004
Cl 2i 0.473 0.555 0.795
Cl 2i 0.324 0.048 0.799
Cl 2i 0.716 0.854 0.597
Nb has 6 Cl at 2.24–2.53 Å.

VASP's OSZICAR for NbCl5 at 5 GPa, and the stress from its OUTCAR, to which the script adds a correction for the finite basis (the Pulay stress):
       N       E                     dE             d eps       ncg     rms          rms(c)
DAV:   1    -0.127423702626E+03   -0.12742E+03   -0.34541E+00  4646   0.990E+00    0.256E+01
DAV:   2    -0.127389995633E+03    0.33707E-01   -0.17674E-01  5284   0.315E+00    0.121E+01
DAV:   3    -0.127392153303E+03   -0.21577E-02   -0.65396E-02  6044   0.215E+00    0.312E+00
DAV:   4    -0.127381111885E+03    0.11041E-01   -0.18435E-02  5820   0.122E+00    0.164E+00
DAV:   5    -0.127381573108E+03   -0.46122E-03   -0.31836E-03  4724   0.317E-01    0.534E-01
DAV:   6    -0.127381839905E+03   -0.26680E-03   -0.12535E-03  5204   0.163E-01    0.133E-01
DAV:   7    -0.127381759444E+03    0.80461E-04   -0.92432E-05  5476   0.734E-02    0.174E-01
DAV:   8    -0.127381755758E+03    0.36863E-05   -0.14465E-04  4868   0.446E-02    0.176E-02
DAV:   9    -0.127381755688E+03    0.69922E-07   -0.89698E-06  3268   0.186E-02
   1 F= -.12738176E+03 E0= -.12738176E+03  d E =-.129057E-43
  in kB      48.86277    48.66471    48.67256     0.17457    -0.05602    -0.01000
  external pressure =       48.73 kB  Pullay stress =        0.00 kB
